# The removal of one atom for S1: Na5SbO

Its self-consistent runs, the preliminary ones and those for corrections included. Energies and band edges depend on the cutoff and k-points, and different programs and functionals share no zero
| Program | Functional | Cutoff (eV) | Cell | Å³/atom | k-points | Energy (eV) | Pressure (GPa) | Largest force (eV/Å) |
| --- | --- | --- | --- | --- | --- | --- | --- | --- |
| VASP | r2scan+rvv10 | 600 | Na19Sb4O4 | 21.890 | 5 | −210.81029 | 0.218 | 0.1485 |
| VASP | r2scan+rvv10 (spin) | 600 | Na19Sb4O4 | 21.890 | 5 | −210.81613 | 0.229 | 0.1450 |
| VASP | r2scan+rvv10 (spin) | 600 | Na19Sb4O4 | 21.890 | 5 | −210.81615 | 0.228 | 0.1449 |
| VASP | r2scan+rvv10 (spin) | 600 | Na19Sb4O4 | 21.963 | 5 | −210.88704 | −0.010 | 0.0266 |
| VASP | r2scan+rvv10 (spin) | 600 | Na19Sb4O4 | 21.967 | 5 | −210.88691 | 0.004 | 0.0290 |
| VASP | r2scan+rvv10 (spin) | 600 | Na19Sb4O4 | 21.979 | 5 | −210.88566 | −0.017 | 0.0314 |
| VASP | r2scan+rvv10 (spin) | 600 | Na19Sb4O4 | 21.943 | 5 | −210.88782 | 0.022 | 0.0124 |
| VASP | r2scan+rvv10 (spin) | 600 | Na19Sb4O4 | 21.943 | 10 | −210.92328 | 0.100 | 0.0131 |
| VASP | r2scan+rvv10 | 600 | Na20Sb4O4 | 21.182 | 4 | −215.70938 | 0.000 | 0.0096 |
| VASP | r2scan+rvv10 | 600 | Na20Sb4O4 | 21.182 | 8 | −215.75811 | 0.069 | 0.0107 |
| VASP | r2scan+rvv10 (spin) | 600 | Na20Sb4O4 | 21.178 | 5 | −215.71088 | 0.002 | 0.0167 |
| VASP | r2scan+rvv10 (spin) | 600 | Na20Sb4O4 | 21.182 | 5 | −215.71101 | −0.004 | 0.0156 |
| VASP | r2scan+rvv10 | 600 | Na20Sb4O4 | 21.178 | 10 | −215.75914 | 0.097 | 0.0180 |
